# Searches of neighbouring compositions: Na3Li3In3Ga3Cu4C4

DFT here is VASP in r²SCAN+rVV10. “The potential” is a learned interatomic potential.

The lowest states of the two searches for Na4Li4In3Ga4Cu5C5, in the potential:
group  atoms  Å³/atom  meV/atom
P1        50    16.65       0.0
P1        50    16.87       2.8
P1        50    16.37       3.6
P1        50    16.68       4.5
P1        50    16.91       6.5
P1        50    16.32       6.8
P1        50    16.08      25.9
P1        50    16.66      29.1
P1        50    16.75      32.0
P1        50    16.71      32.1
P1        50    16.17      33.0
P1        50    16.25      33.2

The lowest of them:
P1; a 6.384, b 8.403, c 16.562, α 101.8, β 92.3, γ 105.8
Na 0.862 0.999 0.156
Na 0.084 0.003 0.975
Na 0.285 0.437 0.133
Na 0.497 0.069 0.884
Na 0.923 0.344 0.975
Na 0.390 0.979 0.270
Na 0.870 0.689 0.271
Na 0.298 0.766 0.061
Li 0.973 0.052 0.576
Li 0.574 0.633 0.919
Li 0.244 0.321 0.840
Li 0.938 0.355 0.255
Li 0.348 0.238 0.545
Li 0.773 0.785 0.792
Li 0.575 0.217 0.084
Li 0.691 0.653 0.067
In 0.271 0.675 0.798
In 0.663 0.317 0.380
In 0.153 0.932 0.714
In 0.765 0.090 0.734
In 0.030 0.131 0.389
In 0.815 0.451 0.801
Ga 0.221 0.900 0.443
Ga 0.683 0.502 0.547
Ga 0.699 0.779 0.476
Ga 0.131 0.357 0.677
Ga 0.042 0.560 0.416
Ga 0.406 0.655 0.356
Ga 0.652 0.086 0.480
Ga 0.330 0.638 0.595
Cu 0.535 0.513 0.691
Cu 0.352 0.441 0.444
Cu 0.019 0.381 0.527
Cu 0.455 0.961 0.590
Cu 0.041 0.757 0.551
Cu 0.737 0.280 0.623
Cu 0.415 0.213 0.701
Cu 0.720 0.791 0.634
Cu 0.956 0.596 0.667
Cu 0.308 0.314 0.294
C 0.695 0.875 0.000
C 0.485 0.705 0.246
C 0.262 0.056 0.122
C 0.279 0.176 0.184
C 0.427 0.443 0.984
C 0.701 0.028 0.009
C 0.558 0.744 0.182
C 0.320 0.288 0.969
C 0.943 0.554 0.110
C 0.881 0.434 0.146
Na has 2 to 7 C at 2.48–2.83 Å; Li has 0 to 4 C at 2.10–2.56 Å; Ga has 0 or 1 C at 1.99 Å; Cu has 0 or 1 C at 1.93 Å; C–C contacts of 1.25–1.26 Å; Cu–Cu contacts of 2.46–2.47 Å; In–Cu contacts of 2.55 Å.

The lowest states of the two searches for Na4Li4In4Ga3Cu5C5, in the potential:
group  atoms  Å³/atom  meV/atom
P1        50    17.41       0.0
P1        50    17.14       6.4
P1        50    16.96       7.0
P1        50    16.92       7.3
P1        50    16.71       8.0
P1        50    17.29       8.2
P1        50    17.27      30.6
P1        50    16.99      38.3
P1        50    17.00      40.2
P1        50    16.85      40.6
P1        50    16.85      40.8
P1        50    16.88      41.0

The lowest of them:
P1; a 4.127, b 13.961, c 15.355, α 85.6, β 83.1, γ 83.5
Na 0.082 0.100 0.708
Na 0.468 0.236 0.827
Na 0.280 0.707 0.459
Na 0.758 0.659 0.669
Na 0.493 0.285 0.569
Na 0.408 0.071 0.074
Na 0.598 0.648 0.193
Na 0.972 0.878 0.083
Li 0.174 0.513 0.324
Li 0.119 0.886 0.829
Li 0.207 0.291 0.311
Li 0.926 0.429 0.628
Li 0.816 0.538 0.498
Li 0.385 0.451 0.757
Li 0.625 0.414 0.393
Li 0.677 0.877 0.691
In 0.710 0.404 0.183
In 0.627 0.785 0.936
In 0.700 0.140 0.394
In 0.353 0.872 0.252
In 0.148 0.662 0.029
In 0.867 0.238 0.003
In 0.669 0.042 0.560
In 0.779 0.191 0.203
Ga 0.762 0.884 0.455
Ga 0.321 0.371 0.983
Ga 0.764 0.594 0.865
Ga 0.281 0.074 0.268
Ga 0.995 0.063 0.926
Ga 0.545 0.984 0.890
Cu 0.233 0.690 0.840
Cu 0.213 0.487 0.107
Cu 0.279 0.288 0.128
Cu 0.843 0.407 0.878
Cu 0.746 0.497 0.016
Cu 0.846 0.780 0.329
Cu 0.215 0.904 0.559
Cu 0.794 0.970 0.306
Cu 0.272 0.524 0.915
Cu 0.239 0.994 0.418
C 0.134 0.380 0.418
C 0.218 0.773 0.736
C 0.048 0.286 0.708
C 0.774 0.645 0.351
C 0.642 0.567 0.361
C 0.946 0.345 0.766
C 0.208 0.825 0.665
C 0.988 0.381 0.495
C 0.424 0.518 0.625
C 0.233 0.565 0.575
Na has 0 to 5 C at 2.58–3.05 Å (uncounted ones from 3.12); Li has 1 to 6 C at 2.11–2.65 Å (uncounted ones from 2.61); Cu has 0 or 1 C at 1.91–1.95 Å; C–C contacts of 1.25–1.26 Å; Cu–Cu contacts of 2.42–2.50 Å; In–Cu contacts of 2.60 Å; Ga–Cu contacts of 2.32–2.39 Å.

The lowest states of the two searches for Na3Li4In4Ga4Cu5C5, in the potential:
group  atoms  Å³/atom  meV/atom
P1        50    17.15       0.0
P1        50    17.13       2.1
P1        50    17.02       4.8
P1        50    17.06       4.9
P1        50    16.90       5.2
P1        50    16.80       6.1
P1        50    16.95       6.4
P1        50    17.07       7.1
P1        50    16.91       7.4
P1        50    16.84       9.6
P1        50    16.66       9.6
P1        50    16.61       9.7

The lowest of them:
P1; a 8.260, b 10.798, c 11.020, α 62.4, β 79.9, γ 86.7
Na 0.062 0.818 0.630
Na 0.665 0.910 0.659
Na 0.809 0.125 0.824
Na 0.823 0.742 0.991
Na 0.535 0.172 0.164
Na 0.883 0.398 0.071
Li 0.491 0.884 0.459
Li 0.060 0.168 0.973
Li 0.363 0.041 0.962
Li 0.872 0.059 0.315
Li 0.796 0.636 0.618
Li 0.708 0.396 0.854
Li 0.802 0.883 0.235
Li 0.311 0.904 0.828
In 0.932 0.581 0.303
In 0.671 0.425 0.585
In 0.349 0.629 0.523
In 0.370 0.134 0.471
In 0.696 0.296 0.388
In 0.980 0.141 0.504
In 0.371 0.661 0.762
In 0.196 0.592 0.060
Ga 0.059 0.450 0.560
Ga 0.594 0.627 0.306
Ga 0.316 0.339 0.743
Ga 0.216 0.009 0.329
Ga 0.321 0.379 0.956
Ga 0.457 0.454 0.222
Ga 0.188 0.277 0.214
Ga 0.380 0.849 0.241
Cu 0.085 0.757 0.390
Cu 0.407 0.395 0.483
Cu 0.168 0.204 0.650
Cu 0.143 0.809 0.131
Cu 0.537 0.554 0.970
Cu 0.261 0.606 0.309
Cu 0.172 0.364 0.385
Cu 0.504 0.183 0.663
Cu 0.102 0.508 0.751
Cu 0.463 0.727 0.084
C 0.735 0.860 0.460
C 0.880 0.822 0.443
C 0.106 0.961 0.960
C 0.118 0.057 0.837
C 0.552 0.893 0.918
C 0.552 0.011 0.814
C 0.758 0.597 0.862
C 0.900 0.580 0.809
C 0.795 0.213 0.002
C 0.823 0.112 0.113
Na has 2 to 4 C at 2.46–3.18 Å (uncounted ones from 3.12); Li has 1 to 4 C at 2.02–2.60 Å; In has 0 or 4 C at 3.49–4.10 Å (uncounted ones from 3.57); Cu has 0 or 1 C at 1.90–1.94 Å; C–C contacts of 1.26 Å; Cu–Cu contacts of 2.45–2.49 Å.

The lowest states of the two searches for Na4Li3In4Ga4Cu5C5, in the potential:
group  atoms  Å³/atom  meV/atom
P1        50    16.76       0.0
P1        50    16.74       1.5
P1        50    16.56       3.5
P1        50    16.73       4.3
P1        50    16.83       4.5
P1        50    16.86       4.5
P1        50    16.97       5.7
P1        50    16.92       5.8
P1        50    17.06       5.9
P1        50    17.09       6.3
P1        50    17.18       6.3
P1        50    16.84       6.6

The lowest of them:
P1; a 8.205, b 9.014, c 11.665, α 88.5, β 78.8, γ 82.1
Na 0.741 0.892 0.048
Na 0.182 0.226 0.072
Na 0.895 0.263 0.895
Na 0.141 0.597 0.833
Na 0.432 0.284 0.298
Na 0.281 0.536 0.095
Na 0.536 0.533 0.690
Na 0.800 0.247 0.183
Li 0.102 0.963 0.864
Li 0.889 0.603 0.185
Li 0.233 0.903 0.042
Li 0.737 0.626 0.864
Li 0.509 0.322 0.899
Li 0.623 0.492 0.047
In 0.278 0.222 0.746
In 0.531 0.647 0.271
In 0.158 0.735 0.345
In 0.837 0.248 0.622
In 0.108 0.101 0.382
In 0.924 0.563 0.611
In 0.046 0.433 0.358
In 0.852 0.898 0.746
Ga 0.473 0.986 0.878
Ga 0.386 0.949 0.223
Ga 0.618 0.925 0.348
Ga 0.300 0.526 0.514
Ga 0.655 0.824 0.590
Ga 0.400 0.061 0.515
Ga 0.690 0.440 0.422
Ga 0.337 0.864 0.691
Cu 0.801 0.690 0.407
Cu 0.106 0.042 0.629
Cu 0.591 0.085 0.682
Cu 0.916 0.933 0.286
Cu 0.172 0.294 0.540
Cu 0.912 0.920 0.500
Cu 0.135 0.767 0.588
Cu 0.728 0.138 0.434
Cu 0.492 0.302 0.550
Cu 0.439 0.754 0.492
C 0.328 0.820 0.864
C 0.552 0.285 0.077
C 0.443 0.024 0.051
C 0.492 0.555 0.905
C 0.970 0.996 0.126
C 0.882 0.532 0.995
C 0.502 0.159 0.066
C 0.415 0.684 0.886
C 0.988 0.050 0.025
C 0.013 0.476 0.029
Na has 2 to 5 C at 2.47–3.13 Å (uncounted ones from 3.16); Li has 2 to 4 C at 2.04–2.58 Å; Ga has 0 to 2 C at 2.03–2.08 Å; Cu has 0 or 1 C at 1.92 Å; C–C contacts of 1.26–1.39 Å; Cu–Cu contacts of 2.46–2.51 Å.

The lowest states of the two searches for Na2Li2In2Ga3Cu3C3, in the potential:
group  atoms  Å³/atom  meV/atom
P1        60    16.82       0.0
P1        60    16.96       1.1
P1        60    16.87       1.4
P1        60    16.62       2.1
P1        60    16.82       2.1
P1        60    16.80       2.2
P1        60    15.82      60.1
C2        60    15.79      60.2
C2        60    15.81      60.9
P1        60    15.83      61.7
P1        60    15.91      61.8
P1        60    15.84      62.4

The lowest of them:
P1; a 6.619, b 10.899, c 14.035, α 91.9, β 93.9, γ 91.8
Na 0.432 0.965 0.387
Na 0.531 0.549 0.593
Na 0.835 0.647 0.425
Na 0.913 0.810 0.221
Na 0.945 0.329 0.488
Na 0.127 0.084 0.570
Na 0.692 0.006 0.698
Na 0.570 0.225 0.310
Li 0.274 0.707 0.417
Li 0.924 0.734 0.659
Li 0.116 0.498 0.676
Li 0.811 0.909 0.494
Li 0.296 0.809 0.585
Li 0.979 0.065 0.354
Li 0.508 0.243 0.528
Li 0.302 0.429 0.402
In 0.251 0.843 0.992
In 0.538 0.750 0.794
In 0.410 0.695 0.193
In 0.203 0.934 0.772
In 0.765 0.421 0.965
In 0.300 0.259 0.741
In 0.003 0.304 0.212
In 0.801 0.336 0.731
Ga 0.379 0.573 0.995
Ga 0.704 0.771 0.014
Ga 0.466 0.490 0.811
Ga 0.153 0.670 0.833
Ga 0.220 0.010 0.157
Ga 0.515 0.157 0.073
Ga 0.847 0.075 0.155
Ga 0.027 0.236 0.892
Ga 0.930 0.023 0.968
Ga 0.634 0.173 0.877
Ga 0.040 0.556 0.189
Ga 0.474 0.392 0.133
Cu 0.812 0.579 0.816
Cu 0.009 0.635 0.009
Cu 0.550 0.928 0.121
Cu 0.899 0.820 0.873
Cu 0.585 0.947 0.915
Cu 0.704 0.586 0.105
Cu 0.298 0.086 0.920
Cu 0.720 0.483 0.258
Cu 0.129 0.419 0.053
Cu 0.392 0.320 0.951
Cu 0.117 0.454 0.869
Cu 0.137 0.192 0.059
C 0.126 0.891 0.465
C 0.548 0.767 0.495
C 0.160 0.543 0.506
C 0.122 0.627 0.566
C 0.036 0.857 0.387
C 0.665 0.772 0.570
C 0.651 0.446 0.384
C 0.182 0.243 0.346
C 0.744 0.103 0.450
C 0.725 0.091 0.537
C 0.604 0.405 0.463
C 0.243 0.203 0.426
Na has 1 to 6 C at 2.43–2.97 Å (uncounted ones from 3.03); Li has 2 to 6 C at 2.11–2.55 Å; In has 0 or 1 C at 2.29–3.33 Å; Cu has 0 or 1 C at 1.92 Å; C–C contacts of 1.25–1.26 Å; Cu–Cu contacts of 2.45–2.48 Å; Ga–Cu contacts of 2.41 Å.

The lowest states of the two searches for Na2Li2In3Ga2Cu3C3, in the potential:
group  atoms  Å³/atom  meV/atom
P1        30    16.99       0.0
P1        30    16.74       1.5
P1        30    17.08       3.0
P1        30    16.66       4.5
P1        30    17.23       5.5
P1        30    16.69       6.2
P1        60    16.52      19.2
P1        60    16.68      19.8
P1        60    16.74      21.0
P1        60    16.90      21.9
P1        60    16.89      21.9
P1        60    16.62      22.2

The lowest of them:
P1; a 6.361, b 6.709, c 13.783, α 76.1, β 82.2, γ 63.3
Na 0.053 0.279 0.996
Na 0.693 0.868 0.734
Na 0.726 0.474 0.602
Na 0.392 0.649 0.962
Li 0.075 0.418 0.771
Li 0.944 0.060 0.825
Li 0.312 0.680 0.754
Li 0.791 0.750 0.067
In 0.132 0.414 0.219
In 0.608 0.412 0.385
In 0.399 0.844 0.217
In 0.242 0.490 0.549
In 0.982 0.976 0.541
In 0.891 0.699 0.387
Ga 0.693 0.395 0.179
Ga 0.552 0.020 0.504
Ga 0.538 0.174 0.097
Ga 0.944 0.911 0.186
Cu 0.550 0.104 0.304
Cu 0.224 0.097 0.631
Cu 0.559 0.087 0.923
Cu 0.154 0.256 0.427
Cu 0.387 0.827 0.421
Cu 0.993 0.072 0.328
C 0.272 0.040 0.772
C 0.027 0.676 0.858
C 0.701 0.470 0.782
C 0.860 0.786 0.912
C 0.621 0.340 0.838
C 0.312 0.056 0.856
Na has 1 to 5 C at 2.43–3.13 Å (uncounted ones from 3.21); Li has 1 to 6 C at 2.07–2.44 Å; Cu has 0 to 3 C at 1.93–2.08 Å; C–C contacts of 1.26 Å; In–Cu contacts of 2.59 Å.

In each of these six lowest states, some metal atoms have only other metal atoms as neighbours. Such a cell may have separated into a metal and a compound, so its energy needn't be one phase's.
